# Phonons of Ba3W2O9 in DFT: Ba4SnW3O14

Calculated with VASP (r²SCAN+rVV10) and phonopy.

## The displacements

| Run | Atom | Displacement (Å) | Energy above the undisplaced cell (meV) | Restoring force over displacement (eV/Å²) | Electronic steps |
| --- | --- | --- | --- | --- | --- |
| 1 | O 1 | −0.0200 −0.0000 −0.0000 | 2.31 | 10.592 | 12 |
| 2 | O 1 | −0.0100 0.0173 0.0000 | 1.78 | 10.896 | 12 |
| 3 | O 1 | −0.0000 −0.0107 −0.0169 | 5.15 | 23.089 | 12 |
| 4 | O 21 | −0.0200 −0.0000 −0.0000 | 1.59 | 9.080 | 12 |
| 5 | O 21 | −0.0000 −0.0107 −0.0169 | 2.63 | 14.306 | 12 |
| 6 | Ba 37 | −0.0200 −0.0000 −0.0000 | 1.35 | 6.184 | 12 |
| 7 | Ba 37 | −0.0000 −0.0107 −0.0169 | 1.11 | 4.954 | 12 |
| 8 | W 49 | −0.0000 −0.0107 −0.0169 | 8.90 | 45.923 | 11 |
| 9 | O 1 | 0.0200 0.0000 0.0000 | 2.05 | 10.656 | 12 |
| 10 | O 1 | 0.0100 −0.0173 0.0000 | 2.67 | 10.818 | 12 |
| 11 | O 1 | 0.0000 0.0107 0.0169 | 4.48 | 24.543 | 12 |
| 12 | O 21 | 0.0200 0.0000 0.0000 | 2.13 | 8.988 | 12 |
| 13 | O 21 | 0.0000 0.0107 0.0169 | 3.03 | 13.468 | 12 |
| 14 | Ba 37 | 0.0200 0.0000 0.0000 | 1.21 | 6.105 | 12 |
| 15 | Ba 37 | 0.0000 0.0107 0.0169 | 0.99 | 5.032 | 12 |
| 16 | W 49 | 0.0000 0.0107 0.0169 | 9.37 | 44.962 | 12 |

## The run that the report quotes

```
DAV:   6    -0.112759021725E+04    0.21763E-02   -0.16636E-02   880   0.627E-01    0.288E-01
DAV:   7    -0.112759064733E+04   -0.43008E-03   -0.11771E-02   920   0.342E-01    0.193E-01
DAV:   8    -0.112759024643E+04    0.40090E-03   -0.13898E-03   888   0.179E-01    0.171E-01
DAV:   9    -0.112759020082E+04    0.45605E-04   -0.73094E-04   896   0.829E-02    0.289E-02
DAV:  10    -0.112759020055E+04    0.27112E-06   -0.49666E-05   816   0.216E-02    0.336E-02
DAV:  11    -0.112759019844E+04    0.21110E-05   -0.48132E-06   496   0.161E-02    0.632E-03
DAV:  12    -0.112759019813E+04    0.31076E-06   -0.12042E-06   416   0.717E-03
   1 F= -.11275902E+04 E0= -.11275902E+04  d E =-.513062E-21
```

```
  FREE ENERGIE OF THE ION-ELECTRON SYSTEM (eV)
  ---------------------------------------------------
  free  energy   TOTEN  =     -1127.59019813 eV

  energy  without entropy=    -1127.59019813  energy(sigma->0) =    -1127.59019813
 POSITION                                       TOTAL-FORCE (eV/Angst)
 -----------------------------------------------------------------------------------
     -5.85941      1.49115     -1.08340         0.160433      0.339196      0.231697
    -10.91310     -1.42660     -5.70959         0.002798      0.025594      0.002630
     -3.41535      2.93328     -1.08340        -0.167753      0.028237      0.133562
     -8.46904      0.01553     -5.70959        -0.025270     -0.010539      0.000594
     -5.88631      4.32883     -1.08340         0.001584      0.051478      0.032965
    -10.94000      1.41108     -5.70959         0.021737     -0.019720      0.004408
    -10.91310      1.42660     -1.22970         0.012660     -0.032193     -0.005731
     -5.85941     -1.49114     -5.85589         0.017149     -0.035018     -0.030667
     -5.88631      7.34217     -1.22970         0.022448      0.013810     -0.002375
    -10.94000      4.42442     -5.85589         0.035809      0.055002     -0.017875
     -8.46904     -0.01553     -1.22970        -0.041163      0.002895     -0.007924
     -3.41535     -2.93328     -5.85589        -0.050391      0.022562     -0.022724
     -4.24797      4.34435     -3.54279        -0.006655     -0.022492     -0.012698
     -9.30166      1.42660     -8.16899        -0.004268     -0.032117     -0.002353
     -6.69203      2.90222     -3.54279         0.029237      0.015444     -0.019970
    -11.74572     -0.01553     -8.16899         0.017373      0.003708     -0.001466
     -4.22107      1.50667     -3.54279        -0.020817      0.024954     -0.027172
     -9.27476     -1.41108     -8.16899        -0.014945      0.015301     -0.002236
     -9.30166      4.40889     -3.39649        -0.005685      0.028760      0.001064
     -4.24797      1.49115     -8.02269        -0.006288      0.015021      0.003680
     -4.31682     -1.64146     -8.09584         0.008757      0.051111      0.052719
     -9.37051      1.27629     -3.46964        -0.015634     -0.024598     -0.005405
     -4.31682     -4.19404     -8.09584         0.004567      0.028866      0.106949
     -9.37051     -1.27629     -3.46964        -0.013736      0.021439     -0.004858
     -6.52743     -2.91775     -8.09584        -0.012766      0.036371      0.079708
     -1.47374      0.00000     -3.46964         0.028022     -0.001708     -0.007329
     -5.79056      1.64146     -5.78274         0.012618      0.018109     -0.011814
    -10.84425      4.55921     -1.15655         0.015591      0.026211      0.003699
     -5.79056      4.19404     -5.78274         0.011230     -0.020334     -0.011145
    -10.84425      7.11179     -1.15655         0.015456     -0.039905      0.002863
    -13.68733      2.91775     -5.78274        -0.024831      0.001199     -0.009728
     -8.63364      5.83550     -1.15655        -0.026365     -0.002724      0.004398
    -11.74572      5.85103     -3.39649         0.026907     -0.009265      0.001438
     -6.69203      2.93328     -8.02269         0.027627     -0.010115      0.008008
     -4.22107     -1.50667     -3.39649        -0.021233     -0.024295     -0.000254
     -9.27476     -4.42442     -8.02269        -0.019036     -0.016438      0.006748
     -6.72053      5.86619     -3.46964         0.007846      0.002718      0.006236
    -11.77422      2.94844     -8.09584         0.009744      0.006257     -0.034983
    -11.77422      2.88706     -3.46964        -0.009347     -0.009807      0.016376
     -6.72053     -0.03069     -8.09584        -0.026791      0.035813      0.000829
     -6.77369      0.00000     -3.46964         0.002042      0.019458      0.027673
     -1.72000     -2.91775     -8.09584         0.017111     -0.011546     -0.017286
     -3.38685     -0.03069     -1.15655        -0.040696      0.046417     -0.002248
     -8.44054     -2.94844     -5.78274        -0.016964     -0.008292      0.012202
    -13.44107      5.83550     -1.15655         0.019284      0.005984     -0.025733
     -8.38738      2.91775     -5.78274         0.011715     -0.007224      0.006339
     -8.44054      2.94844     -1.15655         0.021455     -0.012722     -0.014303
     -3.38685      0.03069     -5.78274         0.004438      0.024348      0.020495
     -5.05369      2.92842     -0.29236         0.006558     -0.526641     -0.749248
    -10.10738      0.00000     -4.93547         0.000049      0.004263     -0.006168
     -5.05369     -2.91775     -6.63001        -0.002407     -0.111364      0.203409
    -10.10738      0.00000     -2.00382         0.006694      0.008733      0.026160
     -5.05369      2.91775     -4.31691        -0.000094     -0.012909      0.073023
    -10.10738      0.00000     -8.94310        -0.000123      0.010319      0.000227
     -5.05369      2.91775     -7.24857        -0.002844      0.006258     -0.008317
    -10.10738      5.83550     -2.62238        -0.002836      0.006129     -0.008089
 -----------------------------------------------------------------------------------
    total drift:                               -0.000014     -0.000318     -0.000695
```

## Frequencies at the wave vectors that the supercell holds, in THz

(0.500, 0.500, 0.500): 1.79 1.79 1.79 1.79 1.93 1.93 2.17 2.17 2.17 2.17 2.58 2.58 2.61 2.61 2.61 2.61 2.88 2.88 3.60 3.60 3.60 3.60 3.90 3.90 3.90 3.90 4.31 4.31 4.62 4.62 4.62 4.62 4.68 4.68 5.05 5.05 6.52 6.52 7.26 7.26 7.26 7.26 7.99 7.99 9.49 9.49 9.49 9.49 9.88 9.88 10.26 10.26 10.26 10.26 11.87 11.87 12.05 12.05 12.05 12.05 14.71 14.71 14.71 14.71 14.98 14.98 14.98 14.98 16.34 16.34 17.95 17.95 22.42 22.42 22.42 22.42 24.13 24.13 24.13 24.13 25.43 25.43 26.02 26.02

Further known sources of error: the phonons' missing dipole–dipole term.
